# Adsorption by DFT for S248: BaZn3Au5

Its self-consistent runs, the preliminary ones and those for corrections included. Energies and band edges depend on the cutoff and k-points, and different programs and functionals share no zero. A gap that is reported also takes in k-points off these meshes
| Program | Functional | Cutoff (eV) | Cell | Å³/atom | k-points | Energy (eV) | Band edges on its mesh (eV) | Pressure (GPa) | Largest force (eV/Å) |
| --- | --- | --- | --- | --- | --- | --- | --- | --- | --- |
| Our DFT code | r2scan+rvv10 | 500 | Ba2Au10Zn6 | 20.176 | 14 | −163484.26182 |  | −0.316 | 0.0560 |
| Our DFT code | r2scan+rvv10 | 500 | Ba2Au10Zn6 | 20.105 | 58 | −163484.18229 |  | −0.009 | 0.0032 |
| Our DFT code | r2scan+rvv10 | 500 | Ba2Au10Zn6 | 20.105 | 136 | −163484.18092 |  | 0.016 | 0.0252 |
| Our DFT code | r2scan+rvv10 | 500 | Au20Zn12Ba4 | 48.299 | 11 | −326959.53893 |  | −0.335 | 0.2457 |
| Our DFT code | r2scan+rvv10 | 500 | Au20Zn12Ba4 | 48.299 | 11 | −326959.57036 |  | −0.306 | 0.2420 |
| Our DFT code | r2scan+rvv10 | 500 | Au20Zn12Ba4 | 48.299 | 11 | −326959.57791 |  | −0.310 | 0.2486 |
| Our DFT code | r2scan+rvv10 | 500 | Au20Zn12Ba4O1 | 46.994 | 5 | −327528.09242 |  | −0.488 | 0.3535 |
| Our DFT code | r2scan+rvv10 | 500 | Au20Zn12Ba4 | 48.299 | 5 | −326959.54748 |  | −0.284 | 0.2564 |
| Our DFT code | r2scan+rvv10 | 500 | Au20Zn12Ba4O1 | 46.994 | 5 | −327527.31413 |  | −0.226 | 0.2861 |
| Our DFT code | r2scan+rvv10 | 500 | Au20Zn12Ba4 | 48.299 | 5 | −326959.55583 |  | −0.289 | 0.2529 |
| Our DFT code | r2scan+rvv10 | 500 | Au20Zn12Ba4O1 | 46.994 | 7 | −327528.17664 |  | −0.441 | 0.2897 |
| Our DFT code | r2scan+rvv10 | 500 | Au20Zn12Ba4 | 48.299 | 7 | −326959.57840 |  | −0.305 | 0.2568 |
| Our DFT code | r2scan+rvv10 | 500 | Au20Zn12Ba4O1 | 46.994 | 16 | −327528.16607 |  | −0.439 | 0.2958 |
| Our DFT code | r2scan+rvv10 | 500 | Au20Zn12Ba4 | 48.299 | 16 | −326959.56428 |  | −0.301 | 0.2242 |
| Our DFT code | r2scan+rvv10 | 500 | Au20Zn12Ba4 | 48.299 | 7 | −326959.58089 |  | −0.302 | 0.2585 |
| Our DFT code | r2scan+rvv10 | 500 | Au20Zn12Ba4C1O1 | 45.757 | 5 | −327778.08801 |  | −0.316 | 0.2404 |
| Our DFT code | r2scan+rvv10 | 500 | Au20Zn12Ba4C1O1 | 45.757 | 5 | −327777.62024 |  | −0.227 | 0.2566 |
| Our DFT code | r2scan+rvv10 | 500 | Au20Zn12Ba4C1O1 | 45.757 | 5 | −327777.71423 |  | −0.286 | 0.2539 |
| Our DFT code | r2scan+rvv10 | 500 | Au20Zn12Ba4C1O1 | 45.757 | 5 | −327777.50536 |  | −0.241 | 0.2657 |
| Our DFT code | r2scan+rvv10 | 500 | Au20Zn12Ba4C1O1 | 45.757 | 5 | −327777.68558 |  | −0.315 | 0.2555 |
| Our DFT code | r2scan+rvv10 | 500 | Au20Zn12Ba4C1O1 | 45.757 | 5 | −327777.68677 |  | −0.293 | 0.2530 |
| Our DFT code | r2scan+rvv10 | 500 | Au20Zn12Ba4C1O1 | 45.757 | 7 | −327778.09276 |  | −0.377 | 0.2487 |
| Our DFT code | r2scan+rvv10 | 500 | Au20Zn12Ba4C1O1 | 45.757 | 7 | −327777.82440 |  | −0.306 | 0.2411 |
| Our DFT code | r2scan+rvv10 | 500 | Au20Zn12Ba4 | 48.299 | 7 | −326959.59035 |  | −0.309 | 0.2408 |
| Our DFT code | r2scan+rvv10 | 500 | Au20Zn12Ba4C1O1 | 45.757 | 16 | −327778.07523 |  | −0.374 | 0.2141 |
| Our DFT code | r2scan+rvv10 | 500 | O1H2 | 650.000 | 1 | −599.93122 | −7.5152 −0.2824 | −0.000 | 0.0027 |
| Our DFT code | r2scan+rvv10 | 500 | H2 | 975.000 | 1 | −31.80139 | −10.7587 0.1264 | 0.000 | 0.0089 |
| Our DFT code | r2scan+rvv10 | 500 | O1C1 | 975.000 | 1 | −817.71846 | −9.3263 −1.5222 | 0.000 | 0.0030 |

Further known sources of error: the slab's atoms that were held still.
